# Charges and bonding: Si3SnHgSe9, polymorph F2

Calculated with VASP (r²SCAN+rVV10, r²SCAN and HSE06).

The nominal charges in Si3SnHgSe9 are Si +4, Sn +4, Hg +2 and Se -2.

Charges and bonding of Si3SnHgSe9 in polymorph F2
Structure: F2-1 (P1), 28 atoms, standing for 92% of the weight at 300 K
That share includes any other orderings that were assigned to it
Method: Bader basins of the density in r²SCAN with rVV10, by critic2

Bader charges (e) and basin volumes (Å³), as each element's mean (± is the change with lighter settings and to HSE06, and at least 0.01)
Si: +2.08 ± 0.01, nominal charge +4, volume 9.1, sites from +2.06 to +2.09
Sn: +1.25 ± 0.02, nominal charge +4, volume 21.8
Hg: +0.43 ± 0.03, nominal charge +2, volume 24.9
Se: -0.88 ± 0.01, nominal charge -2, volume 34.0, sites from -1.04 to -0.70
Nominal charges are assumed with the formula, for every polymorph alike, and need not be this structure's oxidation states

Hirshfeld charges (e), as each element's mean
Si +0.18, Sn +0.35, Hg +0.29, Se -0.13

Least density on the line between neighbours (e/Å³), as a mean, with their mean distance and the ELF there
Si–Se: 0.63 at 2.29 Å, ELF 0.89
Sn–Se: 0.49 at 2.56 Å, ELF 0.56
Hg–Se: 0.37 at 2.73 Å, ELF 0.32
Only the outer shell of Si counts in this ELF, which raises it beside that element even where a bond is ionic. A high value there doesn't show covalent bonding.

Range of the smooth density's electrostatic energy at the nuclei, among each element's sites (eV; not core levels: no exchange, correlation or one-centre terms)
Si 0.24, Sn 0.02, Hg 0.05, Se 0.87

Wall time and hardware
Rough PBE steps, only to start the orbitals (for the charges), in VASP at 600 eV, 28 atoms of F2-1 (P1), 5 k-points, 128 bands: 106 s on 16 CPU cores (AMD EPYC)
r²SCAN+rVV10, self-consistent (for the charges), in VASP at 600 eV, 28 atoms of F2-1 (P1), 5 k-points, 128 bands: 198 s on 16 CPU cores (AMD EPYC)
r²SCAN+rVV10, ELF of converged orbitals (for the charges), in VASP at 600 eV, 28 atoms of F2-1 (P1), 5 k-points, 128 bands: 9 s on 16 CPU cores (AMD EPYC)
Rough PBE steps, only to start the orbitals (for the charges' error bars), in VASP at 500 eV, 28 atoms of F2-1 (P1), 4 k-points, 126 bands: 43 s on 16 CPU cores (Intel(R) Xeon(R) Processor)
r²SCAN, self-consistent (for the charges' error bars), in VASP at 500 eV, 28 atoms of F2-1 (P1), 4 k-points, 126 bands: 68 s on 16 CPU cores (Intel(R) Xeon(R) Processor)
HSE06, self-consistent from converged r²SCAN orbitals (for the charges' error bars), in VASP at 500 eV, 28 atoms of F2-1 (P1), 4 k-points, 120 bands: 548 s on 16 CPU cores (Intel(R) Xeon(R) Processor)
Bader basins in critic2, 28 atoms of F2-1 (P1), grid 96×100×288: 10.3 s with 16 CPU threads (AMD EPYC)
Hirshfeld charges in critic2, 28 atoms of F2-1 (P1), grid 96×100×288: 19.3 s with 16 CPU threads (AMD EPYC)
